# A search for the full decomposition for F1-1: Ba12Zr2Ti2Si3Ge3Pb2O36

Its self-consistent runs, the preliminary ones and those for corrections included. Energies and band edges depend on the cutoff and k-points, and different programs and functionals share no zero
| Program | Functional | Cutoff (eV) | Cell | Å³/atom | k-points | Energy (eV) | Pressure (GPa) | Largest force (eV/Å) |
| --- | --- | --- | --- | --- | --- | --- | --- | --- |
| VASP | r2scan+rvv10 (spin) | 500 | Ba4Ge8O20 | 12.333 | 7 | −405.92536 |  | 0.2115 |
| VASP | r2scan+rvv10 | 600 | Ba4Ge8O20 | 12.179 | 6 | −406.00955 | −0.090 | 0.0362 |
| VASP | r2scan+rvv10 | 600 | Ba4Ge8O20 | 12.179 | 20 | −406.02058 | −0.094 | 0.0367 |
| VASP | r2scan+rvv10 (spin) | 500 | Ba8Si4O16 | 16.029 | 6 | −438.99417 |  | 0.0820 |
| VASP | r2scan+rvv10 | 600 | Ba8Si4O16 | 15.754 | 5 | −439.03793 | −0.018 | 0.0126 |
| VASP | r2scan+rvv10 | 600 | Ba8Si4O16 | 15.754 | 16 | −439.04045 | 0.002 | 0.0135 |
| VASP | r2scan+rvv10 (spin) | 500 | Ba1Ti1O3 | 13.040 | 16 | −77.00725 |  | 0.0569 |
| VASP | r2scan+rvv10 | 600 | Ba1Ti1O3 | 12.866 | 12 | −77.02328 | 0.108 | 0.0233 |
| VASP | r2scan+rvv10 | 600 | Ba1Ti1O3 | 12.866 | 58 | −77.02735 | 0.085 | 0.0378 |
| VASP | r2scan+rvv10 (spin) | 500 | Ba2Zr1Pb1O6 | 15.325 | 4 | −197.50011 |  | 0.0809 |
| VASP | r2scan+rvv10 | 600 | Ba2Zr1Pb1O6 | 15.136 | 4 | −197.52845 | 0.072 | 0.0059 |
| VASP | r2scan+rvv10 | 600 | Ba2Zr1Pb1O6 | 15.136 | 10 | −197.53703 | 0.057 | 0.0057 |
| VASP | r2scan+rvv10 (spin) | 500 | Ba4Ti2Si4O16 | 14.713 | 7 | −353.01723 |  | 0.1326 |
| VASP | r2scan+rvv10 | 600 | Ba4Ti2Si4O16 | 14.485 | 5 | −353.08670 | 0.007 | 0.0347 |
| VASP | r2scan+rvv10 | 600 | Ba4Ti2Si4O16 | 14.485 | 12 | −353.08763 | −0.016 | 0.0356 |
| VASP | r2scan+rvv10 (spin) | 500 | Ba4Ge4O12 | 17.052 | 8 | −282.76297 |  | 0.2383 |
| VASP | r2scan+rvv10 | 600 | Ba4Ge4O12 | 16.795 | 6 | −282.80753 | −0.051 | 0.0197 |
| VASP | r2scan+rvv10 | 600 | Ba4Ge4O12 | 16.795 | 22 | −282.80870 | −0.107 | 0.0203 |
| VASP | r2scan+rvv10 (spin) | 500 | Ba2Pb2O6 | 15.855 | 8 | −220.21707 |  | 0.0173 |
| VASP | r2scan+rvv10 | 600 | Ba2Pb2O6 | 15.652 | 8 | −220.22724 | 0.029 | 0.0036 |
| VASP | r2scan+rvv10 | 600 | Ba2Pb2O6 | 15.652 | 27 | −220.23679 | 0.024 | 0.0059 |
| VASP | r2scan+rvv10 (spin) | 500 | Ba6Si6O18 | 17.164 | 6 | −418.35463 |  | 0.1394 |
| VASP | r2scan+rvv10 | 600 | Ba6Si6O18 | 16.892 | 4 | −418.39605 | −0.021 | 0.0044 |
| VASP | r2scan+rvv10 | 600 | Ba6Si6O18 | 16.892 | 17 | −418.39730 | −0.021 | 0.0044 |
| VASP | r2scan+rvv10 (spin) | 500 | Ba3Zr2Pb1O9 | 15.170 | 6 | −284.82889 |  | 0.2131 |
| VASP | r2scan+rvv10 | 600 | Ba3Zr2Pb1O9 | 15.007 | 6 | −284.88534 | 0.060 | 0.0119 |
| VASP | r2scan+rvv10 | 600 | Ba3Zr2Pb1O9 | 15.007 | 17 | −284.89422 | 0.045 | 0.0168 |
| VASP | r2scan+rvv10 (spin) | 500 | Ba8Ge4 | 38.996 | 6 | −280.43178 |  | 0.0677 |
| VASP | r2scan+rvv10 | 600 | Ba8Ge4 | 38.117 | 6 | −280.48026 | 0.006 | 0.0061 |
| VASP | r2scan+rvv10 | 600 | Ba8Ge4 | 38.117 | 16 | −280.52486 | −0.029 | 0.0262 |
| VASP | r2scan+rvv10 (spin) | 500 | Ba8Pb4 | 45.103 | 6 | −449.95744 |  | 0.0710 |
| VASP | r2scan+rvv10 | 600 | Ba8Pb4 | 44.144 | 6 | −450.01696 | −0.016 | 0.0063 |
| VASP | r2scan+rvv10 | 600 | Ba8Pb4 | 44.144 | 16 | −450.05096 | 0.017 | 0.0470 |
| VASP | r2scan+rvv10 (spin) | 500 | Zr6Si4 | 18.814 | 8 | −190.04142 |  | 0.0336 |
| VASP | r2scan+rvv10 (spin) | 600 | Zr6Si4 | 18.616 | 12 | −190.29696 | 0.126 | 0.0135 |
| VASP | r2scan+rvv10 (spin) | 600 | Zr6Si4 | 18.617 | 12 | −190.29696 | 0.127 | 0.0136 |
| VASP | r2scan+rvv10 | 500 | Zr6Si4 | 18.616 | 27 | −190.20780 |  | 0.0804 |
| VASP | r2scan+rvv10 (spin) | 500 | Zr6Si4 | 18.616 | 27 | −190.20780 |  | 0.0805 |
| VASP | r2scan+rvv10 (spin) | 500 | Zr6Si4 | 18.616 | 27 | −190.20779 |  | 0.0805 |
| VASP | r2scan+rvv10 (spin) | 600 | Zr6Si4 | 18.616 | 36 | −190.34562 | 0.092 | 0.0790 |
| VASP | r2scan+rvv10 (spin) | 600 | Zr6Si4 | 18.616 | 36 | −190.34562 | 0.089 | 0.0790 |
| VASP | r2scan+rvv10 (spin) | 500 | Zr4Ti6Si8 | 16.309 | 10 | −273.78903 |  | 0.0430 |
| VASP | r2scan+rvv10 | 600 | Zr4Ti6Si8 | 16.136 | 14 | −274.04244 | 0.012 | 0.0049 |
| VASP | r2scan+rvv10 (spin) | 500 | Zr4Ti6Si8 | 16.136 | 32 | −273.85484 |  | 0.0451 |
| VASP | r2scan+rvv10 | 500 | Zr4Ti6Si8 | 16.136 | 32 | −273.85484 |  | 0.0446 |
| VASP | r2scan+rvv10 | 600 | Zr4Ti6Si8 | 16.136 | 52 | −274.03028 | −0.003 | 0.0371 |
| VASP | r2scan+rvv10 (spin) | 500 | Zr6Ti4Si6 | 17.547 | 9 | −272.15857 |  | 0.1809 |
| VASP | r2scan+rvv10 (spin) | 600 | Zr6Ti4Si6 | 17.409 | 9 | −272.38432 | 0.010 | 0.0024 |
| VASP | r2scan+rvv10 | 500 | Zr6Ti4Si6 | 17.409 | 16 | −272.20347 |  | 0.0614 |
| VASP | r2scan+rvv10 (spin) | 500 | Zr6Ti4Si6 | 17.409 | 16 | −272.20346 |  | 0.0563 |
| VASP | r2scan+rvv10 (spin) | 500 | Zr6Ti4Si6 | 17.409 | 16 | −272.20348 |  | 0.0603 |
| VASP | r2scan+rvv10 (spin) | 500 | Zr6Ti4Si6 | 17.409 | 16 | −272.20346 |  | 0.0592 |
| VASP | r2scan+rvv10 (spin) | 500 | Zr6Ti4Si6 | 17.409 | 16 | −272.20332 |  | 0.0855 |
| VASP | r2scan+rvv10 (spin) | 600 | Zr6Ti4Si6 | 17.409 | 25 | −272.43384 | −0.033 | 0.0149 |
| VASP | r2scan+rvv10 (spin) | 600 | Zr6Ti4Si6 | 17.409 | 25 | −272.43384 | −0.032 | 0.0142 |
| VASP | r2scan+rvv10 (spin) | 500 | Ba8Si4 | 38.912 | 6 | −259.13269 |  | 0.0462 |
| VASP | r2scan+rvv10 | 600 | Ba8Si4 | 37.783 | 6 | −259.18491 | 0.033 | 0.0143 |
| VASP | r2scan+rvv10 | 600 | Ba8Si4 | 37.783 | 16 | −259.22687 | 0.014 | 0.0176 |
| VASP | r2scan+rvv10 (spin) | 500 | Ti10Si6 | 15.362 | 9 | −214.09353 |  | 0.0732 |
| VASP | r2scan+rvv10 (spin) | 600 | Ti10Si6 | 15.239 | 9 | −214.31697 | 0.028 | 0.0007 |
| VASP | r2scan+rvv10 (spin) | 600 | Ti10Si6 | 15.239 | 9 | −214.31675 | 0.069 | 0.0007 |
| VASP | r2scan+rvv10 (spin) | 500 | Ti10Si6 | 15.239 | 20 | −214.13847 |  | 0.0245 |
| VASP | r2scan+rvv10 | 500 | Ti10Si6 | 15.239 | 20 | −214.13689 |  | 0.0221 |
| VASP | r2scan+rvv10 | 600 | Ti10Si6 | 15.239 | 30 | −214.30280 | 0.063 | 0.0142 |
